# Powder patterns and thermal motion: PoGeO3, polymorph S2

DFT here is VASP in r²SCAN+rVV10.

The nominal charges in PoGeO3 are Po +2, Ge +4 and O -2.

Conventional cell of polymorph S2 at 300 K, from DFT's static cell and PET-MAD's expansion by zero-point and thermal motion together
| Space group | a (Å) | b | c | α (°) | β | γ |
| --- | --- | --- | --- | --- | --- | --- |
| P-1 | 5.058 | 8.849 | 11.782 | 82.5 | 86.3 | 82.1 |

Its highest X-ray peaks from 2θ = 3.1° to 70°, simulated for a wavelength of 1.5406 Å and lines 0.12° wide, each given by the reflection that adds the most at its top, and how far PET-MAD's own cell would shift that
| h k l | d (Å) | 2θ (°) | Peak's height (highest = 100) | Shift in 2θ (°) |
| --- | --- | --- | --- | --- |
| 0 0 1 | 11.668 | 7.57 | 30 | 0.03 |
| 0 1 0 | 8.698 | 10.16 | 47 | −0.28 |
| −1 1 1 | 3.900 | 22.78 | 100 | 0.61 |
| 1 2 2 | 3.207 | 27.79 | 42 | 0.07 |
| 0 3 −1 | 2.736 | 32.70 | 36 | −0.83 |
| −1 1 4 | 2.400 | 37.44 | 30 | 0.67 |

Mean square displacements in S2 at 300 K, in PET-MAD (Å²)
| O | Ge | Po |
| --- | --- | --- |
| 0.0193 | 0.0091 | 0.0134 |

Limits and warnings
Texture, absorption, anomalous scattering and diffuse scattering are left out.
As relaxed in the potential, S2 has only the symmetry P1 within the tolerance used, so tensors' entries that DFT's P-1 forbids, and small differences between its equal sites, shouldn't be trusted. This potential isn't exactly invariant under rotation, so that need not be a real distortion.
For O in S2 41% of the rms force isn't harmonic at 600 K, so that element's motion is rough from there.
No separate long-range electric term is added to the phonons, so the splitting of longitudinal from transverse optical modes is missing at Γ and rough near it.
No neutron scattering length is tabulated for Po in pymatgen, so there is no neutron pattern.

Potential
The potential here is PET-MAD (pet-mad-s v1.6.0), an open one that learned r²SCAN and covers these elements. It has no spin–orbit coupling, and no bar covers that. Po is given a mass of 208.98, and the heat and damage of radioactive decay are left out.
